# A search for the whole electrode reaction for S1: Se4Si3Cl4

Its self-consistent runs, the preliminary ones and those for corrections included. Energies and band edges depend on the cutoff and k-points, and different programs and functionals share no zero
| Program | Functional | Cutoff (eV) | Cell | Å³/atom | k-points | Energy (eV) | Pressure (GPa) | Largest force (eV/Å) |
| --- | --- | --- | --- | --- | --- | --- | --- | --- |
| VASP | r2scan+rvv10 (spin) | 500 | Si4Cl16 | 35.023 | 6 | −155.75667 |  | 0.0757 |
| VASP | r2scan+rvv10 | 600 | Si4Cl16 | 27.500 | 4 | −156.29108 | −0.043 | 0.0115 |
| VASP | r2scan+rvv10 | 600 | Si4Cl16 | 27.277 | 5 | −156.29468 | 0.009 | 0.0015 |
| VASP | r2scan+rvv10 | 600 | Si4Cl16 | 27.277 | 15 | −156.29579 | 0.082 | 0.0023 |
| VASP | r2scan+rvv10 (spin) | 500 | Si4Se8 | 28.550 | 8 | −154.07810 |  | 0.0555 |
| VASP | r2scan+rvv10 | 600 | Si4Se8 | 26.766 | 6 | −154.13679 | 0.024 | 0.0062 |
| VASP | r2scan+rvv10 | 600 | Si4Se8 | 26.777 | 6 | −154.13682 | −0.002 | 0.0020 |
| VASP | r2scan+rvv10 | 600 | Si4Se8 | 26.777 | 24 | −154.15522 | 0.006 | 0.0140 |
| VASP | r2scan+rvv10 (spin) | 500 | Si2Se4 | 31.674 | 8 | −76.92326 |  | 0.0597 |
| VASP | r2scan+rvv10 | 600 | Si2Se4 | 28.003 | 8 | −76.99636 | 0.027 | 0.0018 |
| VASP | r2scan+rvv10 | 600 | Si2Se4 | 28.027 | 8 | −76.99661 | 0.007 | 0.0023 |
| VASP | r2scan+rvv10 | 600 | Si2Se4 | 28.027 | 27 | −76.99295 | 0.039 | 0.0080 |
| VASP | r2scan+rvv10 (spin) | 500 | Li1Cl1 | 16.998 | 10 | −14.03082 |  | 0.0000 |
| VASP | r2scan+rvv10 | 600 | Li1Cl1 | 16.451 | 10 | −14.03993 | −0.006 | 0.0000 |
| VASP | r2scan+rvv10 | 600 | Li1Cl1 | 16.451 | 35 | −14.04104 | 0.012 | 0.0000 |
| VASP | r2scan+rvv10 (spin) | 500 | Li2Se1 | 17.959 | 10 | −26.54861 |  | 0.0000 |
| VASP | r2scan+rvv10 | 600 | Li2Se1 | 17.710 | 8 | −26.54874 | −0.004 | 0.0000 |
| VASP | r2scan+rvv10 | 600 | Li2Se1 | 17.710 | 20 | −26.55889 | −0.231 | 0.0000 |
| VASP | r2scan+rvv10 (spin) | 500 | Li30Si8 | 15.609 | 3 | −200.65384 |  | 0.0386 |
| VASP | r2scan+rvv10 | 600 | Li30Si8 | 15.679 | 4 | −200.87439 | 0.052 | 0.0097 |
| VASP | r2scan+rvv10 | 600 | Li30Si8 | 15.679 | 10 | −200.82317 | −0.058 | 0.0156 |
| VASP | r2scan+rvv10 (spin) | 500 | Li26Si8 | 15.489 | 6 | −184.05592 |  | 0.1168 |
| VASP | r2scan+rvv10 | 600 | Li26Si8 | 15.525 | 8 | −184.28201 | 0.025 | 0.0227 |
| VASP | r2scan+rvv10 | 600 | Li26Si8 | 15.525 | 24 | −184.24967 | −0.074 | 0.0499 |
